# Powder patterns and thermal motion: Ba12Mg7Be2As6Cl24, polymorph F3

DFT here is VASP in r²SCAN+rVV10.

The nominal charges in Ba12Mg7Be2As6Cl24 are Ba +2, Mg +2, Be +2, As -3 and Cl -1.

Conventional cell of polymorph F3 at 300 K, from DFT's static cell and the learned potential's expansion by zero-point and thermal motion together
Polymorph F3's values are those of ordering F3-1 (P1, 51 atoms) alone. It stands for 100% of the weight at 300 K, which is its own and that of any other orderings that weren't calculated and are assigned to it. It is periodic, so disorder among the sites isn't included.
| Space group | a (Å) | b | c | α (°) | β | γ |
| --- | --- | --- | --- | --- | --- | --- |
| P1 | 7.160 | 11.789 | 17.717 | 82.2 | 84.3 | 88.7 |

Its highest X-ray peaks from 2θ = 3.1° to 70°, simulated for a wavelength of 1.5406 Å and lines 0.12° wide, each given by the reflection that adds the most at its top, and how far the learned potential's own cell would shift that
| h k l | d (Å) | 2θ (°) | Peak's height (highest = 100) | Shift in 2θ (°) |
| --- | --- | --- | --- | --- |
| 1 2 2 | 4.333 | 20.48 | 100 | 0.10 |
| 1 −1 3 | 4.225 | 21.01 | 88 | 0.03 |
| −1 2 2 | 4.067 | 21.83 | 65 | 0.04 |
| 1 1 −3 | 3.924 | 22.64 | 89 | 0.05 |
| 1 −1 4 | 3.564 | 24.96 | 71 | 0.05 |
| 2 1 5 | 2.623 | 34.16 | 84 | 0.13 |

Mean square displacements in F3 at 300 K, in the learned potential (Å²)
| Be | Mg | Cl | As | Ba |
| --- | --- | --- | --- | --- |
| 0.0135 | 0.0163 | 0.0209 | 0.0135 | 0.0161 |

Limits and warnings
Texture, absorption, anomalous scattering and diffuse scattering are left out.
Each ordering is periodic, so lines that come only from its order would be weaker, broader or absent in a disordered sample.
In F3 46% of the rms force at 600 K isn't harmonic, so its values at that temperature and above are rough.
No separate long-range electric term is added to the phonons, so the splitting of longitudinal from transverse optical modes is missing at Γ and rough near it.
